# A search for hops corrected by DFT for TlF3: Yb5Tl3F24

Its self-consistent runs
| Program | Functional | Cutoff (eV) | Cell | Å³/atom | k-points | Energy (eV) | Pressure (GPa) | Largest force (eV/Å) |
| --- | --- | --- | --- | --- | --- | --- | --- | --- |
| VASP | r2scan+rvv10 (charge -1) | 600 | Tl16F49 | 12.076 | 1 | −1108.47400 | 3.681 | 0.1911 |
| VASP | r2scan+rvv10 (charge -1) | 600 | Tl16F49 | 12.076 | 1 | −1107.87393 | 3.799 | 1.3042 |
| VASP | r2scan+rvv10 (charge -1) | 600 | Tl16F49 | 12.076 | 1 | −1108.33109 | 3.841 | 0.3994 |
| VASP | r2scan+rvv10 (charge -1) | 600 | Tl16F49 | 12.076 | 1 | −1108.40236 | 3.694 | 0.1885 |
| VASP | r2scan+rvv10 (charge -1) | 600 | Tl16F49 | 12.076 | 1 | −1108.32176 | 3.598 | 0.5381 |
| VASP | r2scan+rvv10 (charge -1) | 600 | Tl16F49 | 12.076 | 1 | −1108.35344 | 3.798 | 0.5116 |
| VASP | r2scan+rvv10 (charge -1) | 600 | Tl16F49 | 12.076 | 1 | −1108.37232 | 3.719 | 0.1560 |
| VASP | r2scan+rvv10 (charge -1) | 600 | Tl16F49 | 12.076 | 1 | −1107.74347 | 3.790 | 1.5067 |
| VASP | r2scan+rvv10 (charge -1) | 600 | Tl16F49 | 12.076 | 1 | −1108.30147 | 3.810 | 0.4969 |
| VASP | r2scan+rvv10 (charge -1) | 600 | Tl16F49 | 12.076 | 1 | −1108.39078 | 3.713 | 0.1720 |
| VASP | r2scan+rvv10 (charge -1) | 600 | Tl16F49 | 12.076 | 1 | −1108.42231 | 3.645 | 0.3113 |
| VASP | r2scan+rvv10 (charge -1) | 600 | Tl16F49 | 12.076 | 1 | −1108.41959 | 3.696 | 0.3756 |
| VASP | r2scan+rvv10 (charge -1) | 600 | Tl16F49 | 12.076 | 1 | −1108.45198 | 3.619 | 0.1774 |
